# Charges and bonding: K6Rb6Tl6Hg7Au7F32, polymorph S82

Calculated with VASP (r²SCAN+rVV10 and r²SCAN).

The nominal charges in K6Rb6Tl6Hg7Au7F32 are K +1, Rb +1, Tl +1, Hg +1, Au +1 and F -1.

Charges and bonding of K6Rb6Tl6Hg7Au7F32 in polymorph S82
Structure: S82 (P1), 64 atoms
Method: Bader basins of the density in r²SCAN with rVV10, by critic2

Bader charges (e) and basin volumes (Å³), as each element's mean (± is the change with lighter settings, and at least 0.01)
Rb: +0.90 ± 0.01, nominal charge +1, volume 26.2, sites from +0.89 to +0.91
K: +0.89 ± 0.01, nominal charge +1, volume 19.6, sites from +0.88 to +0.89
Tl: +1.37 ± 0.01, nominal charge +1, volume 20.4, sites from +0.84 to +1.88
Hg: +0.75 ± 0.01, nominal charge +1, volume 20.9, sites from +0.65 to +0.84
Au: -0.02 ± 0.01, nominal charge +1, volume 21.3, sites from -0.07 to +0.16
F: -0.75 ± 0.01, nominal charge -1, volume 16.1, sites from -0.79 to -0.72
Nominal charges are assumed with the formula, for every polymorph alike, and need not be this structure's oxidation states

Hirshfeld charges (e), as each element's mean
Rb +0.32, K +0.26, Tl +0.48, Hg +0.39, Au +0.07, F -0.30

Least density on the line between neighbours (e/Å³), as a mean, with their mean distance and the ELF there
Au–F: 0.48 at 2.21 Å, ELF 0.13
Hg–F: 0.46 at 2.23 Å, ELF 0.12
Tl–F: 0.45 at 2.26 Å, ELF 0.14
Hg–Hg: 0.36 at 2.76 Å, ELF 0.26
Hg–Au: 0.31 at 2.84 Å, ELF 0.22
Au–Au: 0.30 at 2.87 Å, ELF 0.21
Tl–Au: 0.29 at 2.90 Å, ELF 0.23
K–F: 0.11 at 2.69 Å, ELF 0.03

Range of the smooth density's electrostatic energy at the nuclei, among each element's sites (eV; not core levels: no exchange, correlation or one-centre terms)
Rb 0.50, K 0.66, Tl 0.62, Hg 0.35, Au 0.63, F 1.11

Wall time and hardware
Rough PBE steps, only to start the orbitals (for the charges), in VASP at 600 eV, 64 atoms of S82 (P1), 16 k-points, 408 bands: 9005 s on 16 CPU cores (Intel(R) Xeon(R) Processor)
r²SCAN+rVV10, self-consistent (for the charges), in VASP at 600 eV, 64 atoms of S82 (P1), 16 k-points, 408 bands: 11498 s on 16 CPU cores (Intel(R) Xeon(R) Processor)
r²SCAN+rVV10, ELF of converged orbitals (for the charges), in VASP at 600 eV, 64 atoms of S82 (P1), 16 k-points, 408 bands: 50 s on 16 CPU cores (Intel(R) Xeon(R) Processor)
Rough PBE steps, only to start the orbitals (for the charges' error bars), in VASP at 500 eV, 64 atoms of S82 (P1), 14 k-points, 408 bands: 3787 s on 16 CPU cores (AMD EPYC)
r²SCAN, self-consistent (for the charges' error bars), in VASP at 500 eV, 64 atoms of S82 (P1), 14 k-points, 408 bands: 3778 s on 16 CPU cores (AMD EPYC)
Bader basins in critic2, 64 atoms of S82 (P1), grid 100×160×250: 13.0 s with 16 CPU threads (Intel(R) Xeon(R) Processor)
Hirshfeld charges in critic2, 64 atoms of S82 (P1), grid 100×160×250: 32.6 s with 16 CPU threads (Intel(R) Xeon(R) Processor)
